# Excerpts of the magnetic runs: TiMn2Se4O2 (part 2 of 4)

These runs are our DFT code's, and start from VASP's structure. Unless another functional is named they are based on r²SCAN, with a Hubbard U where the polymorph has one.

The nominal charges in TiMn2Se4O2 are Ti +4, Mn +4, Se -2 and O -2.


Our DFT code, high-frequency dielectric tensor by linear response in HSE06, polymorph F2, and the hybrid's share of exact exchange
  7.688   -0.000   -0.072
 -0.000    8.418    0.000
 -0.072    0.000    6.332
3 / trace = 3 / 22.438 = 0.134
Our DFT code warned that the k-mesh looks too coarse for this response.


The lowest order's own cell after that relaxation, and its moments over 0.3 μB, polymorph F2
a =  -0.0000  -5.2016  -0.0001  (Å; length 5.202)
b =  -7.0769  -0.0000  -0.0245  (Å; length 7.077)
c =   1.6253  -0.0003 -26.9858  (Å; length 27.035)
element  fractional position   moment (μB)
Mn       0.8787 0.9501 0.9631  +3.98
Mn       0.9834 0.9204 0.1698  +4.39
Mn       0.4834 0.0789 0.8303  -4.39
Mn       0.3786 0.0492 0.0369  -3.98
Mn       0.0213 0.7994 0.6761  +4.09
Mn       0.0114 0.5846 0.8277  +4.43
Mn       0.4945 0.7420 0.5019  -4.41
Mn       0.5218 0.5333 0.6528  -4.09
Mn       0.0218 0.4660 0.3473  +4.09
Mn       0.9945 0.2573 0.4982  +4.41
Mn       0.5114 0.4147 0.1723  -4.43
Mn       0.5213 0.1999 0.3240  -4.09

Starting structure, polymorph S10, as r²SCAN+rVV10 relaxed it
atoms  volume (Å³ an atom)
36     18.968

Our DFT code, linear response in r²SCAN+U, polymorph S10, in a first state, with U in = Mn 4.0 eV, cell repeated 1×1×1
Crystal: 36 atoms, lattice volume = 682.832 Å³
Mn (atom 12 and its equivalents): n₀ = 5.2001, χ₀ = -0.0829 eV⁻¹, χ = -0.0601 eV⁻¹, U = 4.583 eV
Mn (atom 13 and its equivalents): n₀ = 5.2088, χ₀ = -0.0775 eV⁻¹, χ = -0.0593 eV⁻¹, U = 3.961 eV
Mn (atom 14 and its equivalents): n₀ = 5.2189, χ₀ = -0.0947 eV⁻¹, χ = -0.0654 eV⁻¹, U = 4.706 eV
Mn (atom 15 and its equivalents): n₀ = 5.1963, χ₀ = -0.0739 eV⁻¹, χ = -0.0565 eV⁻¹, U = 4.162 eV
Mn (atom 16 and its equivalents): n₀ = 5.1948, χ₀ = -0.0735 eV⁻¹, χ = -0.0562 eV⁻¹, U = 4.194 eV
Mn (atom 17 and its equivalents): n₀ = 5.2201, χ₀ = -0.1033 eV⁻¹, χ = -0.0691 eV⁻¹, U = 4.787 eV
Mn (atom 18 and its equivalents): n₀ = 5.2050, χ₀ = -0.0751 eV⁻¹, χ = -0.0577 eV⁻¹, U = 4.000 eV
Mn (atom 19 and its equivalents): n₀ = 5.2008, χ₀ = -0.0756 eV⁻¹, χ = -0.0572 eV⁻¹, U = 4.245 eV

Our DFT code, linear response in r²SCAN+U, polymorph S10, in the lowest state of the search below, with U in = Mn 4.33 eV, cell repeated 1×1×1
Crystal: 36 atoms, lattice volume = 682.832 Å³
Mn (atom 12 and its equivalents): n₀ = 5.1943, χ₀ = -0.0778 eV⁻¹, χ = -0.0576 eV⁻¹, U = 4.517 eV
Mn (atom 13 and its equivalents): n₀ = 5.2022, χ₀ = -0.0732 eV⁻¹, χ = -0.0569 eV⁻¹, U = 3.912 eV
Mn (atom 14 and its equivalents): n₀ = 5.2126, χ₀ = -0.0889 eV⁻¹, χ = -0.0629 eV⁻¹, U = 4.644 eV
Mn (atom 15 and its equivalents): n₀ = 5.1904, χ₀ = -0.0697 eV⁻¹, χ = -0.0542 eV⁻¹, U = 4.096 eV
Mn (atom 16 and its equivalents): n₀ = 5.1890, χ₀ = -0.0693 eV⁻¹, χ = -0.0538 eV⁻¹, U = 4.133 eV
Mn (atom 17 and its equivalents): n₀ = 5.2140, χ₀ = -0.0969 eV⁻¹, χ = -0.0664 eV⁻¹, U = 4.737 eV
Mn (atom 18 and its equivalents): n₀ = 5.1987, χ₀ = -0.0710 eV⁻¹, χ = -0.0554 eV⁻¹, U = 3.947 eV
Mn (atom 19 and its equivalents): n₀ = 5.1949, χ₀ = -0.0712 eV⁻¹, χ = -0.0549 eV⁻¹, U = 4.177 eV



Occupation-matrix control in r²SCAN+U, polymorph S10, Mn with 3 electrons: 12 of 12 starts converged, and the lowest 10 end within 1 meV an ion of each other
above lowest (eV an ion)  gap (eV)  moments (μB)
0.0000                    0.00      Mn |m| 3.95 to 4.10 Se |m| 0.00 to 0.15

Our DFT code, U-ramping in r²SCAN+U, polymorph S10 (some columns)
ramp step   1: up U = 0.0000 eV  F+E_penalty+E_count = -133477.26737985 eV  (n_scf = 25, accepted)
ramp step   2: up U = 0.2500 eV  F+E_penalty+E_count = -133476.80294597 eV  (n_scf = 12, accepted)
ramp step   3: up U = 0.5000 eV  F+E_penalty+E_count = -133476.35266152 eV  (n_scf = 12, accepted)
ramp step   4: up U = 1.0000 eV  F+E_penalty+E_count = -133475.49249079 eV  (n_scf = 13, accepted)
ramp step   5: up U = 1.5000 eV  F+E_penalty+E_count = -133474.68289147 eV  (n_scf = 13, accepted)
ramp step   6: up U = 2.2500 eV  F+E_penalty+E_count = -133473.55515009 eV  (n_scf = 13, accepted)
ramp step   7: up U = 3.0000 eV  F+E_penalty+E_count = -133472.52111259 eV  (n_scf = 13, accepted)
ramp step   8: up U = 3.7500 eV  F+E_penalty+E_count = -133471.57040279 eV  (n_scf = 13, accepted)
ramp step   9: up U = 4.3300 eV  F+E_penalty+E_count = -133470.88651758 eV  (n_scf = 12, accepted)

The routes to the ground state at that U, polymorph S10. Each is named for its start, which the run is free to leave. The fillings tried have the nominal charge's count of electrons, or one within an electron of it. Where none of them beat the state that the search began with, an element's lowest filling is that state's
route                          E (eV)         gap (eV)  moments (μB)
lowest of all                  -133470.88357  0.0       Mn +4.05,+4.05,+3.99,+4.10,+4.07,+3.95,+4.05,+4.09 Se |m| 0.00 to 0.15
each element's lowest filling  -133470.88357  0.0       Mn +4.05,+4.05,+3.99,+4.10,+4.07,+3.95,+4.05,+4.09 Se |m| 0.00 to 0.15
Our code's search              -133470.88357  0.0       Mn +4.05,+4.05,+3.99,+4.10,+4.07,+3.95,+4.05,+4.09 Se |m| 0.00 to 0.15
U-ramping                      -133470.88357  0.0       Mn +4.05,+4.05,+3.99,+4.10,+4.07,+3.95,+4.05,+4.09 Se |m| 0.00 to 0.15

Unlike fillings after relaxation of the cell and atoms in r²SCAN+U+D4, polymorph S10. The spin orders are calculated on filling 1
state      atoms  volume (Å³ an atom)  space group  E (eV)         gap (eV)  moments (μB)
filling 1  36     19.806               P1           -133475.58504  0.0       Mn +4.16,+4.13,+4.11,+4.19,+4.17,+4.10,+4.12,+4.18 Se |m| 0.00 to 0.21
filling 2  36     19.283               P1           -133465.94174  0.0       Mn +4.17,+4.12,+2.50,+2.53,+2.55,+4.08,+2.55,+2.48 Se |m| 0.01 to 0.26

The same in HSE06+D4, polymorph S10
state      E (eV)         gap (eV)  moments (μB)
filling 1  -133285.14002  0.147     Mn +4.07,+4.06,+4.03,+4.15,+4.10,+4.03,+4.06,+4.14 Se |m| 0.00 to 0.16
filling 2  -133277.5702   0.606     Mn +4.11,+4.05,+2.56,+2.47,+2.59,+4.01,+2.56,+2.39 Se |m| 0.00 to 0.26

The primitive cell to which the supercells and wavevectors below refer, and its spins, polymorph S10
a =   7.0059   0.0046  -0.0032  (Å; length 7.006)
b =   2.3759   9.6067  -0.0523  (Å; length 9.896)
c =   0.2795   1.7105  10.5863  (Å; length 10.727)
element  fractional position   moment (μB)
Mn       0.6875 0.8631 0.0323  +4.16
Mn       0.1113 0.7022 0.3377  +4.12
Mn       0.0127 0.3716 0.2248  +4.11
Mn       0.4293 0.2768 0.4774  +4.19
Mn       0.6935 0.8639 0.5309  +4.17
Mn       0.1235 0.7666 0.8055  +4.10
Mn       0.0284 0.4360 0.6977  +4.12
Mn       0.4372 0.2738 0.9769  +4.18

Collinear spin orders in r²SCAN+U, polymorph S10: the lowest 14 of 33, each against parallel spins in its own supercell (rows of the matrix on the primitive cell)
supercell    spins             above parallel (meV a primitive cell)  gap (eV)
100/020/001  dddddddduuuuuuuu  80.550                                 0.00
100/020/001  dddddddddudddudd  100.684                                0.00
100/011/002  duudduudddduuddu  113.844                                0.00
100/010/001  uuudduuu          122.300                                0.00
100/010/001  udduuddd          123.231                                0.00
100/010/002  uuuduuuddddudddu  123.449                                0.07
100/010/001  uddddddu          136.599                                0.00
101/010/002  duuuduuuuddduddu  143.696                                0.00
100/010/001  uddudddd          172.210                                0.00
100/010/001  uuuuuduu          178.921                                0.00
100/010/001  uuduuduu          188.553                                0.00
100/010/001  uduuuudu          197.177                                0.00
100/010/001  udududud          197.637                                0.00
100/010/001  uduuduud          205.957                                0.00

The order that is called the lowest from here on, polymorph S10
uuuuuuuu in 100/010/001


Our DFT code, HSE06, polymorph S10, the lowest order, run in supercell 100/020/001
Crystal: 72 atoms, lattice volume = 1426.006 Å³
Magnetization: 76.0000 μB (510.0000 up, 434.0000 down)
Absolute magnetization: 80.5832 μB (∫|ρ↑−ρ↓|, with the PAW one-centre terms)
E sigma→0 (E₀):  -266549.829823 eV

Our DFT code, HSE06, polymorph S10, a rival (dddddddduuuuuuuu in 100/020/001), run in supercell 100/020/001
Crystal: 72 atoms, lattice volume = 1426.006 Å³
Magnetization: 0.0000 μB (472.0000 up, 472.0000 down)
Absolute magnetization: 80.5247 μB (∫|ρ↑−ρ↓|, with the PAW one-centre terms)
E sigma→0 (E₀):  -266549.654883 eV




The lowest order after its own relaxation in r²SCAN+U+D4, polymorph S10
state         atoms  volume (Å³ an atom)  space group  E (eV)         gap (eV)  moments (μB)
lowest order  36     19.806               P1           -133475.58504  0.0       Mn +4.16,+4.13,+4.11,+4.19,+4.17,+4.10,+4.12,+4.18 Se |m| 0.00 to 0.21



Our DFT code, the lowest of the runs with spin–orbit coupling, polymorph S10. Fully relativistic potentials give this energy a zero of its own.
Magnetization: |M| = 37.9995 μB,  M = (+35.3865, +3.4740, -13.4047) μB
E sigma→0 (E₀):  -133406.632008 eV
--- Hubbard shell moments (per corrected site; Tr N in electrons; μ in μ_B) ---
  shell 0 (Mn): Tr N=5.1770  μ_S=(+4.4149, +0.4348, -1.6733)  μ_L=(+0.0049, +0.0002, -0.0011)  μ=(+4.4197, +0.4350, -1.6744)
  shell 1 (Mn): Tr N=5.1852  μ_S=(+4.4118, +0.4345, -1.6719)  μ_L=(+0.0029, +0.0010, -0.0019)  μ=(+4.4147, +0.4355, -1.6738)
  shell 2 (Mn): Tr N=5.1929  μ_S=(+4.3851, +0.4315, -1.6622)  μ_L=(+0.0040, +0.0006, -0.0011)  μ=(+4.3890, +0.4321, -1.6633)
  shell 3 (Mn): Tr N=5.1749  μ_S=(+4.4251, +0.4359, -1.6768)  μ_L=(+0.0044, +0.0012, -0.0015)  μ=(+4.4294, +0.4371, -1.6783)
  shell 4 (Mn): Tr N=5.1740  μ_S=(+4.4283, +0.4361, -1.6782)  μ_L=(+0.0041, +0.0003, -0.0014)  μ=(+4.4323, +0.4365, -1.6796)
  (the other shells' lines are left out)




The lowest order's own cell after that relaxation, and its moments over 0.3 μB, polymorph S10
a =   6.9214   0.0189   0.0104  (Å; length 6.921)
b =   2.3669   9.3715   0.0518  (Å; length 9.666)
c =   0.3002   1.7777  10.5273  (Å; length 10.681)
element  fractional position   moment (μB)
Mn       0.6939 0.8571 0.0255  +3.87
Mn       0.1098 0.7064 0.3401  +4.02
Mn       0.0159 0.3820 0.2263  +3.95
Mn       0.4257 0.2723 0.4786  +4.12
Mn       0.6867 0.8622 0.5226  +3.92
Mn       0.1242 0.7716 0.8007  +3.97
Mn       0.0311 0.4418 0.6974  +4.01
Mn       0.4448 0.2685 0.9778  +4.08

Starting structure, polymorph S11, as r²SCAN+rVV10 relaxed it
atoms  volume (Å³ an atom)
18     19.345

Our DFT code, linear response in r²SCAN+U, polymorph S11, in a first state, with U in = Mn 4.0 eV, cell repeated 2×1×1
Crystal: 36 atoms, lattice volume = 696.412 Å³
Mn (atom 6 and its equivalents): n₀ = 5.1945, χ₀ = -0.0617 eV⁻¹, χ = -0.0509 eV⁻¹, U = 3.452 eV
Mn (atom 7 and its equivalents): n₀ = 5.2003, χ₀ = -0.0689 eV⁻¹, χ = -0.0551 eV⁻¹, U = 3.637 eV
Mn (atom 8 and its equivalents): n₀ = 5.1994, χ₀ = -0.0678 eV⁻¹, χ = -0.0543 eV⁻¹, U = 3.663 eV
Mn (atom 9 and its equivalents): n₀ = 5.1949, χ₀ = -0.0615 eV⁻¹, χ = -0.0508 eV⁻¹, U = 3.431 eV

Our DFT code, linear response in r²SCAN+U, polymorph S11, in the lowest state of the search below, with U in = Mn 3.55 eV, cell repeated 2×1×1
Crystal: 36 atoms, lattice volume = 696.412 Å³
Mn (atom 6 and its equivalents): n₀ = 5.2032, χ₀ = -0.0664 eV⁻¹, χ = -0.0538 eV⁻¹, U = 3.523 eV
Mn (atom 7 and its equivalents): n₀ = 5.2095, χ₀ = -0.0743 eV⁻¹, χ = -0.0583 eV⁻¹, U = 3.696 eV
Mn (atom 8 and its equivalents): n₀ = 5.2083, χ₀ = -0.0731 eV⁻¹, χ = -0.0574 eV⁻¹, U = 3.727 eV
Mn (atom 9 and its equivalents): n₀ = 5.2036, χ₀ = -0.0661 eV⁻¹, χ = -0.0537 eV⁻¹, U = 3.501 eV

U by element, polymorph S11. The U used comes from the state before the last search, as the mean over that element's sites, and the last column is how far it moves when recalculated in that search's lowest state
element  U used (eV)  from             change (eV)
Mn       3.55         linear response  0.06

Occupation-matrix control in r²SCAN+U, polymorph S11, Mn with 3 electrons: 12 of 12 starts converged, and the lowest 10 end within 1 meV an ion of each other
above lowest (eV an ion)  gap (eV)  moments (μB)
0.0000                    0.99      Mn |m| 4.01 to 4.11

Our DFT code, U-ramping in r²SCAN+U, polymorph S11 (some columns)
ramp step   1: up U = 0.0000 eV  F+E_penalty+E_count = -66738.48079080 eV  (n_scf = 24, accepted)
ramp step   2: up U = 0.2500 eV  F+E_penalty+E_count = -66738.28906155 eV  (n_scf = 12, accepted)
ramp step   3: up U = 0.5000 eV  F+E_penalty+E_count = -66738.10287879 eV  (n_scf = 12, accepted)
ramp step   4: up U = 1.0000 eV  F+E_penalty+E_count = -66737.74621904 eV  (n_scf = 12, accepted)
ramp step   5: up U = 1.5000 eV  F+E_penalty+E_count = -66737.40909916 eV  (n_scf = 12, accepted)
ramp step   6: up U = 2.2500 eV  F+E_penalty+E_count = -66736.93682963 eV  (n_scf = 12, accepted)
ramp step   7: up U = 3.0000 eV  F+E_penalty+E_count = -66736.50084632 eV  (n_scf = 12, accepted)
ramp step   8: up U = 3.5500 eV  F+E_penalty+E_count = -66736.20203183 eV  (n_scf = 12, accepted)

The routes to the ground state at that U, polymorph S11. Each is named for its start, which the run is free to leave. The fillings tried have the nominal charge's count of electrons, or one within an electron of it. Where none of them beat the state that the search began with, an element's lowest filling is that state's
route                          E (eV)        gap (eV)  moments (μB)
lowest of all                  -66736.24163  1.256     Mn -4.10,+4.00,-4.02,+4.10
each element's lowest filling  -66736.20203  0.99      Mn +4.10,+4.01,+4.03,+4.11
Our code's search              -66736.24163  1.256     Mn -4.10,+4.00,-4.02,+4.10
U-ramping                      -66736.20203  0.99      Mn +4.10,+4.01,+4.03,+4.11

The state that goes on, after relaxation of the cell and atoms in r²SCAN+U+D4, polymorph S11
state      atoms  volume (Å³ an atom)  space group  E (eV)        gap (eV)  moments (μB)
filling 1  18     19.942               P1           -66738.42802  1.212     Mn +4.18,+4.10,+4.12,+4.18

The primitive cell to which the supercells and wavevectors below refer, and its spins, polymorph S11
a =   5.2669  -0.0213  -0.0083  (Å; length 5.267)
b =  -0.0117   7.0564  -0.0225  (Å; length 7.056)
c =   1.2762   2.1841   9.6496  (Å; length 9.976)
element  fractional position   moment (μB)
Mn       0.0683 0.6834 0.8600  +4.18
Mn       0.6076 0.1290 0.7448  +4.10
Mn       0.4705 0.0152 0.3741  +4.12
Mn       0.9712 0.4596 0.2554  +4.18

Collinear spin orders in r²SCAN+U, polymorph S11: the lowest 14 of 50, each against parallel spins in its own supercell (rows of the matrix on the primitive cell)
supercell    spins         above parallel (meV a primitive cell)  gap (eV)
100/010/002  ududdudu      -33.631                                0.79
200/010/001  uuuddddu      -32.610                                0.98
101/010/002  udduduud      -32.496                                0.94
101/011/002  udduduud      -30.739                                0.94
101/010/002  uuuudddd      -30.422                                0.94
100/010/001  udud          -30.270                                0.82
100/011/002  uududdud      -30.132                                0.81
110/020/001  udduduud      -29.633                                1.00
101/011/002  uuuddddu      -29.051                                0.97
101/011/002  uuuudddd      -29.027                                0.97
100/010/001  uudu          -28.697                                0.75
200/010/001  udduduud      -28.661                                0.97
300/010/001  uuudduduuddu  -28.505                                0.87
101/011/002  udddduuu      -28.365                                0.96

The order that is called the lowest from here on, polymorph S11
ududdudu in 100/010/002
By total energy a primitive cell, a run in another supercell lies below it, because the two supercells' parallel starts differ by more than its lead over that run. That can come from their k-meshes, or from a parallel start trapped in a higher state, which would flatter its supercell's orders, so this order may not be the lowest.

Heisenberg fit, E = −Σ J s·s′ over pairs of unit spins within 7.0 Å, polymorph S11: 50 orders, rms energy 22.928 meV, rms miss of an order that is left out 2.037 meV
pair   distance (Å)  pairs a cell  J (meV)  error (meV)
Mn–Mn  3.89–3.89     1             0.112    0.210
Mn–Mn  3.96–3.96     1             -1.886   0.208
Mn–Mn  4.04–4.04     1             -1.191   0.213
Mn–Mn  4.10–4.10     2             -0.953   0.141
Mn–Mn  4.17–4.17     1             -0.926   0.211
Mn–Mn  5.00–5.01     2             -0.129   0.150
Mn–Mn  5.06–5.06     1             -0.014   0.215
Mn–Mn  5.09–5.09     2             -0.162   0.146
Mn–Mn  5.13–5.13     1             -0.240   0.216
Mn–Mn  5.27–5.27     4             -0.604   0.052
Mn–Mn  5.66–5.66     1             -7.439   0.207
Mn–Mn  6.10–6.10     1             -0.379   0.211
Mn–Mn  6.16–6.16     1             -0.177   0.212
Mn–Mn  6.31–6.31     1             -0.033   0.215
Mn–Mn  6.52–6.54     2             -0.423   0.166
Mn–Mn  6.55–6.55     2             -0.355   0.164
Mn–Mn  6.60–6.62     2             -0.178   0.138
Mn–Mn  6.63–6.64     4             -0.106   0.104
Mn–Mn  6.68–6.68     1             -0.248   0.208
Mn–Mn  6.74–6.74     1             0.112    0.200

Our DFT code, HSE06, polymorph S11, the lowest order, run in supercell 100/010/002
Crystal: 36 atoms, lattice volume = 717.928 Å³
Magnetization: 0.0000 μB (236.0000 up, 236.0000 down)
Absolute magnetization: 39.3758 μB (∫|ρ↑−ρ↓|, with the PAW one-centre terms)
E sigma→0 (E₀):  -133276.019442 eV

Our DFT code, HSE06, polymorph S11, a rival (udud in 100/010/001), run in supercell 100/010/002
Crystal: 36 atoms, lattice volume = 717.928 Å³
Magnetization: 0.0000 μB (236.0000 up, 236.0000 down)
Absolute magnetization: 39.3190 μB (∫|ρ↑−ρ↓|, with the PAW one-centre terms)
E sigma→0 (E₀):  -133276.019623 eV


Classical Monte Carlo on the fitted couplings, without anisotropy, polymorph S11. The order parameter m is the root of the spins' share in their strongest wavevector, and the other columns are the largest cell's. χ is from the net moment's mean square with nothing subtracted, so in a cell with a net moment it grows with the cell
T (K)  m, 384 spins  m, 960 spins  m, 4480 spins  C (k_B a spin)  χ (μB/T a spin)  net moment / saturation  wavevector
1.7    0.808         0.859         0.807          1.00            0.117            0.003                    0.214 0.9 0.75
2.1    0.792         0.835         0.816          0.97            0.102            0.003                    0.214 0.9 0.75
2.79   0.776         0.793         0.788          1.01            0.0938           0.004                    0.214 0.9 0.75
3.7    0.714         0.724         0.735          1.44            0.0904           0.004                    0.214 0.9 0.75
4.91   0.559         0.546         0.566          1.44            0.102            0.005                    0.214 0.9 0.75
6.07   0.373         0.247         0.153          0.94            0.0923           0.005                    0.214 0.9 0.75
8.05   0.256         0.173         0.094          0.85            0.099            0.006                    0.143 0 0.75
10     0.230         0.157         0.082          0.69            0.0919           0.007                    0.214 0.9 0.75
13.2   0.212         0.144         0.074          0.51            0.0789           0.007                    0.143 0 0.75

Peaks in that Monte Carlo, polymorph S11
spins  peak of m's variance (K)  maximum of smoothed C (K)  its height (k_B a spin)
384    5.72                      5                          1.49
960    5.26                      5                          1.72
4480   5.62                      5.27                       1.57
peak of m's variance for 8 sets of couplings drawn from the fit's errors, each cooled through half as many temperatures, 384 spins (K): 6.92, 5.74, 7.22, 8.34, 6.97, 8.3, 4.85, 4.21
their standard deviation (K): 1.51
m at the lowest temperature (1.11 K), from the smallest cell to the largest: 0.820, 0.851, 0.812
the largest cell's strongest wavevector at the 25 temperatures below the peak: 0.214 0.9 0.75 at 25
its highest m there: 0.825

The lowest order after its own relaxation in r²SCAN+U+D4, polymorph S11. A supercell has its own k-mesh, so this energy doesn't compare with the primitive cell's
state         atoms  volume (Å³ an atom)  space group  E (eV)         gap (eV)  moments (μB)
lowest order  36     19.873               P1           -133476.91798  1.501     Mn +4.17,-4.09,+4.10,-4.18,-4.17,+4.09,-4.10,+4.18



Our DFT code, the lowest of the runs with spin–orbit coupling, polymorph S11. Fully relativistic potentials give this energy a zero of its own.
Magnetization: |M| = 0.0000 μB,  M = (+0.0000, +0.0000, +0.0000) μB
E sigma→0 (E₀):  -133407.963340 eV
--- Hubbard shell moments (per corrected site; Tr N in electrons; μ in μ_B) ---
  shell 0 (Mn): Tr N=5.1943  μ_S=(+0.8275, +2.2997, +4.0734)  μ_L=(+0.0009, +0.0020, +0.0031)  μ=(+0.8284, +2.3017, +4.0764)
  shell 1 (Mn): Tr N=5.2041  μ_S=(-0.8221, -2.2847, -4.0471)  μ_L=(-0.0010, -0.0021, -0.0044)  μ=(-0.8231, -2.2868, -4.0515)
  shell 2 (Mn): Tr N=5.2039  μ_S=(+0.8224, +2.2855, +4.0485)  μ_L=(+0.0009, +0.0022, +0.0047)  μ=(+0.8233, +2.2878, +4.0532)
  shell 3 (Mn): Tr N=5.1938  μ_S=(-0.8277, -2.3002, -4.0743)  μ_L=(-0.0006, -0.0020, -0.0030)  μ=(-0.8284, -2.3022, -4.0773)
  shell 4 (Mn): Tr N=5.1943  μ_S=(-0.8275, -2.2997, -4.0734)  μ_L=(-0.0009, -0.0020, -0.0031)  μ=(-0.8284, -2.3017, -4.0764)
  (the other shells' lines are left out)



Our DFT code, high-frequency dielectric tensor by linear response in HSE06, polymorph S11, and the hybrid's share of exact exchange
  8.491    0.166   -0.271
  0.166    6.408   -0.047
 -0.271   -0.047    5.895
3 / trace = 3 / 20.794 = 0.144
Our DFT code warned that the k-mesh looks too coarse for this response.


The lowest order's own cell after that relaxation, and its moments over 0.3 μB, polymorph S11
a =   5.3871   0.0324   0.0255  (Å; length 5.387)
b =   0.0593   6.9336  -0.0004  (Å; length 6.934)
c =   2.7187  -2.5565  18.8028  (Å; length 19.170)
element  fractional position   moment (μB)
Mn       0.0607 0.1206 0.4278  +4.08
Mn       0.6329 0.4960 0.3707  -3.98
Mn       0.4620 0.2188 0.1940  +4.02
Mn       0.9577 0.5769 0.1297  -4.09
Mn       0.0607 0.6206 0.9278  -4.08
Mn       0.6329 0.9960 0.8707  +3.98
Mn       0.4620 0.7188 0.6940  -4.02
Mn       0.9577 0.0769 0.6297  +4.09

Starting structure, polymorph S12, as r²SCAN+rVV10 relaxed it
atoms  volume (Å³ an atom)
36     19.021

Our DFT code, linear response in r²SCAN+U, polymorph S12, in a first state, with U in = Mn 4.0 eV, cell repeated 2×1×1
Crystal: 72 atoms, lattice volume = 1369.524 Å³
Mn (atom 12 and its equivalents): n₀ = 5.2051, χ₀ = -0.0669 eV⁻¹, χ = -0.0542 eV⁻¹, U = 3.499 eV
Mn (atom 13 and its equivalents): n₀ = 5.2086, χ₀ = -0.0672 eV⁻¹, χ = -0.0541 eV⁻¹, U = 3.613 eV

Our DFT code, linear response in r²SCAN+U, polymorph S12, in the lowest state of the search below, with U in = Mn 3.56 eV, cell repeated 2×1×1
Crystal: 72 atoms, lattice volume = 1369.524 Å³
Mn (atom 12 and its equivalents): n₀ = 5.2143, χ₀ = -0.0720 eV⁻¹, χ = -0.0573 eV⁻¹, U = 3.560 eV
Mn (atom 13 and its equivalents): n₀ = 5.2175, χ₀ = -0.0722 eV⁻¹, χ = -0.0570 eV⁻¹, U = 3.677 eV

U by element, polymorph S12. The U used comes from the state before the last search, as the mean over that element's sites, and the last column is how far it moves when recalculated in that search's lowest state
element  U used (eV)  from             change (eV)
Mn       3.56         linear response  0.06

Occupation-matrix control in r²SCAN+U, polymorph S12, Mn with 3 electrons: 12 of 12 starts converged, and the lowest 10 end within 1 meV an ion of each other
above lowest (eV an ion)  gap (eV)  moments (μB)
0.0000                    0.63      Mn |m| 4.04 to 4.06

Our DFT code, U-ramping in r²SCAN+U, polymorph S12 (some columns)
ramp step   1: up U = 0.0000 eV  F+E_penalty+E_count = -133476.55183602 eV  (n_scf = 26, accepted)
ramp step   2: up U = 0.2500 eV  F+E_penalty+E_count = -133476.15720721 eV  (n_scf = 12, accepted)
ramp step   3: up U = 0.5000 eV  F+E_penalty+E_count = -133475.77390756 eV  (n_scf = 12, accepted)
ramp step   4: up U = 1.0000 eV  F+E_penalty+E_count = -133475.03939786 eV  (n_scf = 12, accepted)
ramp step   5: up U = 1.5000 eV  F+E_penalty+E_count = -133474.34483615 eV  (n_scf = 12, accepted)
ramp step   6: up U = 2.2500 eV  F+E_penalty+E_count = -133473.37138020 eV  (n_scf = 13, accepted)
ramp step   7: up U = 3.0000 eV  F+E_penalty+E_count = -133472.47231653 eV  (n_scf = 12, accepted)
ramp step   8: up U = 3.5600 eV  F+E_penalty+E_count = -133471.84504739 eV  (n_scf = 12, accepted)

The routes to the ground state at that U, polymorph S12. Each is named for its start, which the run is free to leave. The fillings tried have the nominal charge's count of electrons, or one within an electron of it. Where none of them beat the state that the search began with, an element's lowest filling is that state's
route                          E (eV)         gap (eV)  moments (μB)
lowest of all                  -133471.9451   0.8       Mn -4.05,+4.03,-4.05,+4.03,+4.03,-4.05,-4.05,+4.03
each element's lowest filling  -133471.84505  0.632     Mn +4.06,+4.04,+4.06,+4.04,+4.04,+4.06,+4.06,+4.04
Our code's search              -133471.9451   0.8       Mn -4.05,+4.03,-4.05,+4.03,+4.03,-4.05,-4.05,+4.03
U-ramping                      -133471.84505  0.632     Mn +4.06,+4.04,+4.06,+4.04,+4.04,+4.06,+4.06,+4.04

The state that goes on, after relaxation of the cell and atoms in r²SCAN+U+D4, polymorph S12
state      atoms  volume (Å³ an atom)  space group  E (eV)         gap (eV)  moments (μB)
filling 1  36     19.604               P2_1/c       -133476.35032  0.767     Mn +4.14,+4.12,+4.14,+4.12,+4.12,+4.14,+4.14,+4.12

The primitive cell to which the supercells and wavevectors below refer, and its spins, polymorph S12
a =  -0.2546   0.0002   5.4173  (Å; length 5.423)
b =   8.9857   0.0001  -0.0022  (Å; length 8.986)
c =   0.0002  14.4981   0.0006  (Å; length 14.498)
element  fractional position   moment (μB)
Mn       0.8301 0.8048 0.5937  +4.14
Mn       0.3449 0.6803 0.3970  +4.12
Mn       0.6687 0.1955 0.0937  +4.14
Mn       0.1544 0.3200 0.8970  +4.12
Mn       0.6542 0.3201 0.6034  +4.12
Mn       0.1689 0.1955 0.4067  +4.14
Mn       0.3302 0.8048 0.9067  +4.14
Mn       0.8446 0.6803 0.1034  +4.12

Collinear spin orders in r²SCAN+U, polymorph S12: the lowest 14 of 32, each against parallel spins in its own supercell (rows of the matrix on the primitive cell)
supercell    spins             above parallel (meV a primitive cell)  gap (eV)
101/010/002  dddduuuuuuuudddd  -105.888                               1.03
110/020/001  duddddududuuuudu  -88.207                                1.08
110/020/001  udddduuuduuuuddd  -86.104                                1.02
101/010/002  ddddduuduuuuuddu  -85.827                                1.00
110/020/001  ddduddduduuduuud  -84.246                                1.01
110/020/001  duduuududdudddud  -83.976                                1.01
110/020/001  uuduuuudududdddu  -78.622                                1.01
101/010/002  ududuuudduduuddu  -76.723                                0.94
101/010/002  dddddddduuuuuduu  -75.540                                0.92
101/010/002  udddududduuddudu  -73.945                                0.89
101/010/002  ududddudduduuddu  -71.456                                0.92
100/020/001  duududududdududu  -70.950                                1.03
101/010/002  udduududduudduuu  -68.700                                0.84
100/010/001  ududduud          -64.373                                0.90

The order that is called the lowest from here on, polymorph S12
dddduuuuuuuudddd in 101/010/002
By total energy a primitive cell, a run in another supercell lies below it, because the two supercells' parallel starts differ by more than its lead over that run. That can come from their k-meshes, or from a parallel start trapped in a higher state, which would flatter its supercell's orders, so this order may not be the lowest.

Heisenberg fit, E = −Σ J s·s′ over pairs of unit spins within 7.0 Å, polymorph S12: 32 orders, rms energy 62.925 meV, rms miss of an order that is left out 4.087 meV
pair   distance (Å)  pairs a cell  J (meV)         error (meV)
Mn–Mn  4.00–4.01     4             0.079           0.239
Mn–Mn  4.18–4.18     4             -1.974          0.234
Mn–Mn  4.42–4.42     4             -3.522          0.251
Mn–Mn  4.74–4.77     8             -0.067          0.181
Mn–Mn  5.05–5.05     4             -0.141          0.246
Mn–Mn  5.29–5.29     4             -0.361          0.251
Mn–Mn  5.42–5.42     8             -2.716          0.098
Mn–Mn  5.68–5.68     2             -0.388          0.393
Mn–Mn  5.81–5.81     2             -1.456          0.424
Mn–Mn  6.28–6.28     4             0.011           0.242
Mn–Mn  6.39–6.39     4             -1.540          0.246
Mn–Mn  6.45–6.49     6             -0.511          0.194
Mn–Mn  6.56–6.56     4             -0.426          0.242
Mn–Mn  6.63–6.63     2             -0.489          0.352
Mn–Mn  6.95–6.95     2             not determined

Our DFT code, HSE06, polymorph S12, the lowest order, run in supercell 101/010/002
Crystal: 72 atoms, lattice volume = 1411.463 Å³
Magnetization: 0.0000 μB (472.0000 up, 472.0000 down)
Absolute magnetization: 78.0674 μB (∫|ρ↑−ρ↓|, with the PAW one-centre terms)
E sigma→0 (E₀):  -266551.237716 eV

Our DFT code, HSE06, polymorph S12, a rival (ddddduuduuuuuddu in 101/010/002), run in supercell 101/010/002
Crystal: 72 atoms, lattice volume = 1411.463 Å³
Magnetization: 0.0000 μB (472.0000 up, 472.0000 down)
Absolute magnetization: 78.2169 μB (∫|ρ↑−ρ↓|, with the PAW one-centre terms)
E sigma→0 (E₀):  -266551.183712 eV


Classical Monte Carlo on the fitted couplings, without anisotropy, polymorph S12. Those that aren't determined keep the damped fit's own values. The order parameter m is the root of the spins' share in their strongest wavevector, and the other columns are the largest cell's. χ is from the net moment's mean square with nothing subtracted, so in a cell with a net moment it grows with the cell
T (K)  m, 384 spins  m, 1536 spins  m, 3072 spins  C (k_B a spin)  χ (μB/T a spin)  net moment / saturation  wavevector
5.67   0.899         0.872          0.872          0.86            0.0257           0.003                    0.5 0 0
7.53   0.853         0.829          0.839          1.14            0.0294           0.004                    0.5 0 0
9.99   0.801         0.730          0.779          1.20            0.0302           0.005                    0.5 0 0
12.3   0.729         0.582          0.705          1.00            0.0298           0.005                    0.5 0 0
16.4   0.596         0.527          0.473          1.43            0.0287           0.006                    0.5 0 0
20.3   0.513         0.399          0.330          1.72            0.0339           0.007                    0.5 0 0.25
26.9   0.338         0.216          0.159          1.02            0.0347           0.008                    0.5 0 0.25
35.7   0.292         0.165          0.121          0.54            0.0349           0.009                    0.5 0 0.25
47.4   0.272         0.149          0.109          0.28            0.0347           0.011                    0.5 0.125 0
